# Phonons of Au in DFT: KRbTa3AuO9

Calculated with VASP (r²SCAN+rVV10) and phonopy.

## The displacements

| Run | Atom | Displacement (Å) | Energy above the undisplaced cell (meV) | Restoring force over displacement (eV/Å²) | Electronic steps |
| --- | --- | --- | --- | --- | --- |
| 1 | Au 1 | −0.0047 −0.0189 −0.0047 | 1.22 | 6.091 | 9 |
| 2 | Au 1 | 0.0047 0.0189 0.0047 | 1.22 | 6.094 | 9 |

## The run that the report quotes

```
DAV:   3    -0.133454512778E+04   -0.17550E-01   -0.38417E-01 22836   0.292E+00    0.127E+00
DAV:   4    -0.133452304022E+04    0.22088E-01   -0.91323E-02 22952   0.197E+00    0.192E-01
DAV:   5    -0.133452383387E+04   -0.79365E-03   -0.37080E-03 22716   0.490E-01    0.103E-01
DAV:   6    -0.133452396794E+04   -0.13407E-03   -0.25777E-04 24102   0.111E-01    0.311E-02
DAV:   7    -0.133452399793E+04   -0.29987E-04   -0.23279E-05 20782   0.275E-02    0.122E-02
DAV:   8    -0.133452400115E+04   -0.32227E-05   -0.11940E-06  8862   0.110E-02    0.794E-03
DAV:   9    -0.133452400154E+04   -0.39481E-06   -0.10146E-06  8118   0.673E-03
   1 F= -.13345240E+04 E0= -.13345023E+04  d E =-.434809E-01
```

```
  FREE ENERGIE OF THE ION-ELECTRON SYSTEM (eV)
  ---------------------------------------------------
  free  energy   TOTEN  =     -1334.52400154 eV

  energy  without entropy=    -1334.48052059  energy(sigma->0) =    -1334.50226107
 POSITION                                       TOTAL-FORCE (eV/Angst)
 -----------------------------------------------------------------------------------
     -2.04666     -8.18666     -2.04666        -0.027500     -0.115530     -0.027500
     -2.05138     -6.15414     -0.00000        -0.001663      0.024067      0.027283
     -2.05138     -4.10276      2.05138        -0.000032     -0.001337     -0.001833
     -2.05138     -2.05138      4.10276        -0.000321      0.000725     -0.000321
     -4.10276     -8.20552      4.10276         0.001790     -0.001129     -0.000009
     -6.15414     -2.05138     -0.00000         0.009799     -0.007248      0.009799
     -6.15414     -0.00000      2.05138        -0.000508     -0.001475      0.001324
     -0.00000     -4.10276      4.10276        -0.001730      0.011741     -0.016764
     -2.05138    -10.25689      4.10276         0.000074      0.006103      0.000074
     -2.05138     -2.05138      0.00000         0.024702      0.021853     -0.002651
     -4.10276     -2.05138      2.05138        -0.001108      0.000166     -0.001108
     -4.10276     -0.00000      4.10276        -0.000917     -0.007403     -0.000020
     -6.15414     -6.15414      4.10276         0.027283      0.024067     -0.001663
     -6.15414      2.05138      0.00000        -0.000443      0.005701     -0.000443
     -0.00000     -2.05138      2.05138        -0.001493      0.012036     -0.016643
     -4.10276     -0.00000      0.00000         0.001324     -0.001475     -0.000508
     -4.10276      2.05138      2.05138        -0.000138      0.001172     -0.000138
     -6.15414     -4.10276      2.05138         0.000076     -0.000024     -0.000761
     -2.05138     -0.00000      2.05138        -0.000020     -0.007403     -0.000917
     -4.10276     -6.15414      2.05138         0.000188      0.000493      0.000188
     -4.10276     -4.10276      4.10276        -0.001833     -0.001337     -0.000032
     -2.05138     -8.20552      2.05138        -0.000009     -0.001129      0.001790
     -2.05138     -6.15414      4.10276         0.009296     -0.008241      0.009296
     -2.05138      2.05138      0.00000        -0.016764      0.011741     -0.001730
     -6.15414     -2.05138      4.10276        -0.002651      0.021853      0.024702
     -4.10276      4.10276      0.00000        -0.016643      0.012036     -0.001493
     -4.10276     -4.10276     -0.00000        -0.000761     -0.000024      0.000076
 -----------------------------------------------------------------------------------
    total drift:                               -0.000022      0.000243     -0.000022
```

## Frequencies at the wave vectors that the supercell holds, in THz

(−0.333, −0.333, −0.333): 1.44 1.44 3.79

(0.111, 0.444, 0.111): 1.53 1.83 4.01

(0.111, −0.222, −0.222): 1.73 1.73 3.54

(0.333, 0.000, −0.333): 2.01 3.40 3.49

(0.444, 0.444, −0.222): 2.22 2.90 3.95
